# Ordering by a cluster expansion and Monte Carlo: BaSr2Br3Cl3

DFT here is VASP in r²SCAN+rVV10.

## The cells

The lattice of BaSr2Br3Cl3 (F2), in its primitive cell (Å, degrees and fractional coordinates), with the shared sites' fillings Cl 0.5, Br 0.5; Sr 0.667, Ba 0.333
P2_1/m; a 7.953, b 4.614, c 14.024, α 90.0, β 90.7, γ 90.0
Cl/Br 0.350 0.250 0.545
Cl/Br 0.650 0.750 0.455
Cl/Br 0.870 0.250 0.792
Cl/Br 0.484 0.250 0.909
Cl/Br 0.130 0.750 0.208
Cl/Br 0.516 0.750 0.091
Cl/Br 0.470 0.250 0.290
Cl/Br 0.968 0.250 0.384
Cl/Br 0.530 0.750 0.710
Cl/Br 0.032 0.750 0.616
Cl/Br 0.857 0.250 0.081
Cl/Br 0.143 0.750 0.919
Sr/Ba 0.260 0.750 0.414
Sr/Ba 0.740 0.250 0.586
Sr/Ba 0.741 0.750 0.919
Sr/Ba 0.259 0.250 0.081
Sr/Ba 0.238 0.250 0.749
Sr/Ba 0.762 0.750 0.251

The last line of VASP's OSZICAR on the fine mesh, in eV for the primitive cell
F2-9, 18 atoms: 1 F= -.29492460E+03 E0= -.29492460E+03  d E =-.410381E-13
F2-160, 36 atoms: 1 F= -.58956064E+03 E0= -.58956064E+03  d E =-.844942E-32
O4, 18 atoms: 1 F= -.29468354E+03 E0= -.29468354E+03  d E =-.251636E-16
F2-269, 36 atoms: 1 F= -.58934230E+03 E0= -.58934230E+03  d E =-.686027E-12
O6, 18 atoms: 1 F= -.29458370E+03 E0= -.29458370E+03  d E =-.365506E-28
O7, 18 atoms: 1 F= -.29458343E+03 E0= -.29458343E+03  d E =-.777475E-37
O8, 18 atoms: 1 F= -.29458025E+03 E0= -.29458025E+03  d E =-.146212E-26
O9, 18 atoms: 1 F= -.29457743E+03 E0= -.29457743E+03  d E =-.106209E-30
O11, 18 atoms: 1 F= -.29457660E+03 E0= -.29457660E+03  d E =-.160357E-13
F2-446, 36 atoms: 1 F= -.58907371E+03 E0= -.58907371E+03  d E =-.304874E-28
O13, 18 atoms: 1 F= -.29452549E+03 E0= -.29452549E+03  d E =-.102018E-24
O14, 18 atoms: 1 F= -.29451051E+03 E0= -.29451051E+03  d E =-.407734E-29
O15, 36 atoms: 1 F= -.58900204E+03 E0= -.58900204E+03  d E =-.602777E-20
O16, 18 atoms: 1 F= -.29447616E+03 E0= -.29447616E+03  d E =-.266444E-29
O17, 18 atoms: 1 F= -.29446144E+03 E0= -.29446144E+03  d E =-.527749E-24
O18, 18 atoms: 1 F= -.29445843E+03 E0= -.29445843E+03  d E =-.129389E-13
O19, 18 atoms: 1 F= -.29443531E+03 E0= -.29443531E+03  d E =-.159305E-19
O20, 18 atoms: 1 F= -.29442774E+03 E0= -.29442774E+03  d E =-.250656E-33
O21, 18 atoms: 1 F= -.29442355E+03 E0= -.29442355E+03  d E =-.844695E-15
O22, 18 atoms: 1 F= -.29442271E+03 E0= -.29442271E+03  d E =-.914871E-26
O23, 18 atoms: 1 F= -.29441834E+03 E0= -.29441834E+03  d E =-.132505E-27
O24, 18 atoms: 1 F= -.29441130E+03 E0= -.29441130E+03  d E =-.699642E-34
O25, 18 atoms: 1 F= -.29440777E+03 E0= -.29440777E+03  d E =-.189658E-12
O26, 18 atoms: 1 F= -.29440451E+03 E0= -.29440451E+03  d E =-.152587E-18
O27, 18 atoms: 1 F= -.29439552E+03 E0= -.29439552E+03  d E =-.609705E-16
O28, 18 atoms: 1 F= -.29436638E+03 E0= -.29436638E+03  d E =-.594216E-15
O29, 18 atoms: 1 F= -.29436507E+03 E0= -.29436507E+03  d E =-.221522E-15
O30, 18 atoms: 1 F= -.29436259E+03 E0= -.29436259E+03  d E =-.828469E-16
O31, 18 atoms: 1 F= -.29435242E+03 E0= -.29435242E+03  d E =-.301551E-33
O32, 18 atoms: 1 F= -.29434996E+03 E0= -.29434996E+03  d E =-.356771E-15
O33, 18 atoms: 1 F= -.29434534E+03 E0= -.29434534E+03  d E =-.956138E-26
O34, 18 atoms: 1 F= -.29434283E+03 E0= -.29434283E+03  d E =-.115761E-21
O35, 18 atoms: 1 F= -.29433299E+03 E0= -.29433299E+03  d E =-.447673E-34
O36, 18 atoms: 1 F= -.29432699E+03 E0= -.29432699E+03  d E =-.441310E-24
O37, 18 atoms: 1 F= -.29432549E+03 E0= -.29432549E+03  d E =-.204438E-12
O38, 18 atoms: 1 F= -.29431947E+03 E0= -.29431947E+03  d E =-.155653E-15
O39, 18 atoms: 1 F= -.29431936E+03 E0= -.29431936E+03  d E =-.381596E-21
O40, 18 atoms: 1 F= -.29431049E+03 E0= -.29431049E+03  d E =-.820226E-31
O41, 18 atoms: 1 F= -.29426608E+03 E0= -.29426608E+03  d E =-.381704E-22
O42, 18 atoms: 1 F= -.29425209E+03 E0= -.29425209E+03  d E =-.186009E-31
O43, 18 atoms: 1 F= -.29424506E+03 E0= -.29424506E+03  d E =-.107855E-19
O44, 18 atoms: 1 F= -.29419804E+03 E0= -.29419804E+03  d E =-.469298E-31
O45, 18 atoms: 1 F= -.29418955E+03 E0= -.29418955E+03  d E =-.316497E-29
O46, 18 atoms: 1 F= -.29410925E+03 E0= -.29410925E+03  d E =-.148254E-15
O47, 18 atoms: 1 F= -.29406647E+03 E0= -.29406647E+03  d E =-.410082E-29
O48, 18 atoms: 1 F= -.29405925E+03 E0= -.29405925E+03  d E =-.171132E-14

Orderings in DFT, in meV per atom from the lowest. Those without an earlier name are named O with their rank
| Ordering | Atoms | Space group | Volume (Å³/atom) | Gap in r²SCAN+rVV10 (eV) | DFT | Predicted with it left out |
| --- | --- | --- | --- | --- | --- | --- |
| F2-1 | 18 | P2_1/m | 28.29 | 4.822 | 0.00 | 1.06 |
| F2-9 | 18 | P2_1/m | 28.34 | 4.989 | 3.13 | 3.11 |
| F2-160 | 36 | P1 | 28.41 | 4.760 | 11.14 | 11.86 |
| O4 | 18 | Pm | 28.44 | 4.738 | 16.52 | 15.67 |
| F2-269 | 36 | P1 | 28.45 | 4.711 | 17.21 | 16.56 |
| O6 | 18 | Pm | 28.50 | 4.868 | 22.07 | 21.73 |
| O7 | 18 | Pm | 28.52 | 4.771 | 22.08 | 21.92 |
| O8 | 18 | Pm | 28.52 | 4.816 | 22.26 | 22.87 |
| O9 | 18 | Pm | 28.65 | 4.999 | 22.41 | 23.17 |
| F2-404 | 36 | P1 | 28.58 | 4.739 | 22.44 | 22.06 |
| O11 | 18 | Pm | 28.53 | 4.867 | 22.46 | 23.06 |
| F2-446 | 36 | P1 | 28.56 | 4.800 | 24.67 | 23.14 |
| O13 | 18 | Pm | 28.51 | 4.837 | 25.30 | 24.95 |
| O14 | 18 | Pm | 28.60 | 4.820 | 26.13 | 28.43 |
| O15 | 36 | Pm | 28.55 | 4.647 | 26.66 | 26.42 |
| O16 | 18 | P1 | 28.99 | 4.966 | 28.04 | 29.41 |
| O17 | 18 | Pm | 28.58 | 4.728 | 28.86 | 28.39 |
| O18 | 18 | Pm | 28.58 | 4.628 | 29.03 | 30.17 |
| O19 | 18 | Pm | 28.55 | 4.565 | 30.31 | 31.59 |
| O20 | 18 | Pm | 28.59 | 4.576 | 30.73 | 33.24 |
| O21 | 18 | Pm | 28.65 | 4.948 | 30.96 | 32.05 |
| O22 | 18 | Pm | 28.59 | 4.753 | 31.01 | 30.58 |
| O23 | 18 | Pm | 28.64 | 4.552 | 31.25 | 31.98 |
| O24 | 18 | Pm | 28.66 | 4.667 | 31.64 | 29.77 |
| O25 | 18 | Pm | 28.54 | 4.654 | 31.84 | 31.48 |
| O26 | 18 | Pm | 28.77 | 4.887 | 32.02 | 31.83 |
| O27 | 18 | Pm | 28.99 | 4.988 | 32.52 | 33.63 |
| O28 | 18 | P2_1/m | 28.91 | 5.042 | 34.14 | 34.51 |
| O29 | 18 | Pm | 28.59 | 4.581 | 34.21 | 34.14 |
| O30 | 18 | Pm | 29.03 | 5.079 | 34.35 | 34.06 |
| O31 | 18 | Pm | 29.09 | 5.111 | 34.92 | 34.85 |
| O32 | 18 | Pm | 28.69 | 4.558 | 35.05 | 33.99 |
| O33 | 18 | Pm | 28.64 | 4.721 | 35.31 | 36.54 |
| O34 | 18 | Pm | 28.57 | 4.632 | 35.45 | 34.44 |
| O35 | 18 | Pm | 28.64 | 4.388 | 36.00 | 35.48 |
| O36 | 18 | P1 | 28.79 | 4.999 | 36.33 | 33.98 |
| O37 | 18 | Pm | 28.64 | 4.779 | 36.41 | 36.39 |
| O38 | 18 | Pm | 28.94 | 4.959 | 36.75 | 37.01 |
| O39 | 18 | Pm | 28.76 | 4.631 | 36.75 | 34.03 |
| O40 | 18 | Pm | 28.64 | 4.797 | 37.25 | 35.78 |
| O41 | 18 | Pm | 28.76 | 4.905 | 39.71 | 37.72 |
| O42 | 18 | Pm | 28.71 | 4.619 | 40.49 | 40.02 |
| O43 | 18 | Pm | 28.84 | 4.569 | 40.88 | 40.12 |
| O44 | 18 | P1 | 28.71 | 4.556 | 43.49 | 43.47 |
| O45 | 18 | Pm | 28.80 | 4.360 | 43.96 | 43.62 |
| O46 | 18 | Pm | 29.21 | 4.660 | 48.43 | 50.64 |
| O47 | 18 | P1 | 29.03 | 4.468 | 50.80 | 52.31 |
| O48 | 18 | Pm | 29.08 | 4.571 | 51.20 | 51.62 |

## The lowest new orderings as DFT relaxed them

O4: a 4.551, b 8.067, c 13.944, α 90.4, β 90.0, γ 90.0
Cl 0.747 0.643 0.461
Cl 0.247 0.354 0.538
Cl 0.747 0.143 0.211
Br 0.748 0.508 0.090
Cl 0.247 0.851 0.790
Cl 0.248 0.484 0.910
Br 0.748 0.528 0.710
Br 0.748 0.021 0.612
Cl 0.247 0.467 0.292
Br 0.248 0.976 0.389
Br 0.748 0.129 0.922
Br 0.248 0.863 0.079
Sr 0.247 0.728 0.585
Sr 0.747 0.279 0.410
Sr 0.248 0.256 0.086
Sr 0.748 0.728 0.911
Ba 0.748 0.770 0.256
Ba 0.248 0.227 0.749
Energy 16.52 meV per atom.

O6: a 4.637, b 7.968, c 13.884, α 90.6, β 90.0, γ 90.0
Cl 0.748 0.642 0.450
Br 0.248 0.338 0.543
Cl 0.748 0.126 0.209
Cl 0.748 0.518 0.089
Cl 0.247 0.870 0.804
Cl 0.247 0.491 0.906
Br 0.747 0.522 0.718
Br 0.747 0.031 0.627
Br 0.248 0.472 0.285
Br 0.248 0.967 0.379
Cl 0.747 0.140 0.914
Br 0.248 0.849 0.082
Ba 0.248 0.738 0.588
Sr 0.748 0.266 0.406
Ba 0.248 0.259 0.078
Sr 0.747 0.736 0.916
Sr 0.748 0.762 0.249
Sr 0.247 0.229 0.760
Energy 22.07 meV per atom.

O7: a 4.661, b 7.950, c 13.855, α 89.7, β 90.0, γ 90.0
Cl 0.748 0.652 0.451
Cl 0.247 0.348 0.550
Cl 0.748 0.127 0.200
Br 0.748 0.510 0.090
Cl 0.247 0.867 0.800
Cl 0.247 0.482 0.909
Br 0.747 0.520 0.717
Br 0.747 0.035 0.625
Br 0.248 0.475 0.285
Br 0.248 0.965 0.376
Br 0.747 0.134 0.920
Cl 0.248 0.861 0.084
Ba 0.247 0.735 0.587
Ba 0.748 0.265 0.413
Sr 0.248 0.245 0.081
Sr 0.747 0.732 0.913
Sr 0.748 0.770 0.245
Sr 0.247 0.233 0.755
Energy 22.08 meV per atom.

O8: a 4.611, b 7.993, c 13.930, α 90.2, β 90.0, γ 90.0
Br 0.748 0.647 0.455
Cl 0.248 0.348 0.537
Cl 0.748 0.131 0.210
Cl 0.747 0.506 0.096
Cl 0.247 0.857 0.786
Cl 0.247 0.477 0.914
Br 0.747 0.529 0.708
Cl 0.747 0.025 0.612
Br 0.248 0.471 0.286
Br 0.248 0.972 0.384
Br 0.747 0.140 0.923
Br 0.248 0.859 0.089
Sr 0.248 0.745 0.585
Sr 0.748 0.255 0.416
Sr 0.247 0.266 0.090
Ba 0.747 0.731 0.918
Sr 0.748 0.765 0.246
Ba 0.247 0.230 0.746
Energy 22.26 meV per atom.

O9: a 4.679, b 7.932, c 13.898, α 89.8, β 90.0, γ 90.0
Cl 0.000 0.352 0.544
Cl 0.500 0.643 0.450
Cl 0.000 0.875 0.795
Cl 0.000 0.497 0.901
Br 0.500 0.128 0.219
Cl 0.500 0.521 0.085
Br 0.000 0.483 0.286
Cl 0.000 0.983 0.397
Br 0.500 0.527 0.712
Br 0.500 0.043 0.623
Br 0.000 0.852 0.080
Br 0.500 0.145 0.911
Sr 0.500 0.255 0.427
Ba 0.000 0.745 0.581
Sr 0.500 0.737 0.911
Ba 0.000 0.268 0.078
Sr 0.000 0.241 0.750
Sr 0.500 0.749 0.248
Energy 22.41 meV per atom.

O11: a 4.654, b 7.944, c 13.888, α 90.3, β 90.0, γ 90.0
Cl 0.747 0.641 0.448
Br 0.248 0.337 0.542
Cl 0.747 0.130 0.203
Cl 0.748 0.507 0.096
Cl 0.247 0.872 0.796
Cl 0.247 0.478 0.914
Br 0.748 0.515 0.716
Br 0.747 0.030 0.622
Br 0.248 0.468 0.284
Br 0.248 0.967 0.375
Cl 0.747 0.146 0.918
Br 0.248 0.860 0.087
Ba 0.247 0.738 0.584
Sr 0.748 0.264 0.404
Sr 0.248 0.265 0.085
Ba 0.747 0.742 0.920
Sr 0.748 0.764 0.248
Sr 0.248 0.231 0.760
Energy 22.46 meV per atom.

O13: a 4.658, b 7.948, c 13.863, α 90.1, β 90.0, γ 90.0
Cl 0.748 0.654 0.455
Br 0.248 0.355 0.550
Cl 0.747 0.121 0.197
Cl 0.747 0.504 0.097
Cl 0.247 0.870 0.789
Cl 0.247 0.479 0.915
Br 0.748 0.524 0.717
Br 0.748 0.022 0.616
Br 0.248 0.474 0.283
Br 0.248 0.957 0.375
Br 0.747 0.147 0.920
Cl 0.247 0.856 0.087
Sr 0.248 0.742 0.583
Ba 0.748 0.258 0.407
Sr 0.247 0.257 0.085
Ba 0.747 0.738 0.922
Sr 0.748 0.761 0.246
Sr 0.248 0.235 0.758
Energy 25.30 meV per atom.

O14: a 4.669, b 8.000, c 13.782, α 90.3, β 90.0, γ 90.0
Cl 0.747 0.637 0.450
Cl 0.247 0.341 0.540
Cl 0.747 0.129 0.213
Br 0.748 0.509 0.099
Cl 0.247 0.876 0.789
Cl 0.248 0.478 0.909
Br 0.748 0.515 0.709
Br 0.747 0.036 0.613
Br 0.248 0.460 0.292
Cl 0.247 0.959 0.379
Br 0.748 0.148 0.918
Br 0.248 0.862 0.089
Ba 0.247 0.736 0.578
Sr 0.748 0.262 0.415
Sr 0.247 0.257 0.088
Ba 0.748 0.738 0.914
Sr 0.748 0.775 0.257
Sr 0.248 0.237 0.749
Energy 26.13 meV per atom.

O15: a 4.572, b 15.983, c 16.099, α 119.1, β 90.0, γ 90.0
Cl 0.250 0.596 0.537
Br 0.750 0.398 0.447
Cl 0.250 0.468 0.801
Cl 0.250 0.721 0.915
Cl 0.750 0.532 0.206
Cl 0.750 0.284 0.088
Br 0.250 0.401 0.280
Br 0.250 0.197 0.373
Br 0.750 0.595 0.714
Br 0.750 0.799 0.615
Br 0.250 0.108 0.077
Cl 0.750 0.896 0.919
Sr 0.750 0.574 0.411
Ba 0.250 0.421 0.592
Ba 0.750 0.596 0.924
Sr 0.250 0.406 0.087
Ba 0.250 0.764 0.751
Sr 0.750 0.236 0.239
Br 0.250 0.100 0.539
Br 0.750 0.902 0.456
Cl 0.250 0.972 0.795
Cl 0.250 0.209 0.914
Cl 0.750 0.034 0.199
Cl 0.749 0.795 0.097
Br 0.250 0.906 0.282
Br 0.250 0.701 0.377
Cl 0.750 0.091 0.715
Cl 0.750 0.302 0.631
Br 0.250 0.614 0.091
Br 0.750 0.390 0.929
Sr 0.750 0.065 0.396
Sr 0.250 0.937 0.597
Sr 0.750 0.090 0.915
Sr 0.249 0.911 0.082
Ba 0.249 0.260 0.756
Sr 0.750 0.735 0.247
Energy 26.66 meV per atom.

O16: a 4.657, b 7.981, c 14.059, α 86.8, β 90.0, γ 90.0
Cl 0.748 0.622 0.442
Br 0.248 0.322 0.561
Cl 0.748 0.126 0.199
Cl 0.748 0.517 0.097
Br 0.248 0.890 0.790
Cl 0.247 0.508 0.924
Br 0.747 0.530 0.727
Cl 0.748 0.983 0.584
Cl 0.248 0.459 0.282
Br 0.248 0.947 0.362
Br 0.748 0.156 0.926
Br 0.248 0.865 0.082
Ba 0.248 0.736 0.573
Ba 0.748 0.243 0.408
Sr 0.247 0.278 0.098
Sr 0.748 0.747 0.924
Sr 0.748 0.755 0.245
Sr 0.245 0.270 0.778
Energy 28.04 meV per atom.

O17: a 4.550, b 7.989, c 14.155, α 90.9, β 90.0, γ 90.0
Cl 0.748 0.648 0.446
Br 0.248 0.342 0.535
Cl 0.748 0.132 0.203
Cl 0.747 0.510 0.095
Br 0.247 0.854 0.802
Cl 0.247 0.484 0.918
Cl 0.747 0.520 0.717
Cl 0.748 0.023 0.622
Br 0.248 0.473 0.281
Br 0.248 0.972 0.375
Br 0.747 0.135 0.931
Br 0.248 0.855 0.087
Ba 0.248 0.744 0.583
Sr 0.748 0.272 0.397
Sr 0.247 0.262 0.085
Sr 0.747 0.720 0.926
Sr 0.748 0.768 0.246
Ba 0.247 0.240 0.752
Energy 28.86 meV per atom.

O18: a 4.497, b 8.109, c 14.108, α 90.9, β 90.0, γ 90.0
Cl 0.748 0.651 0.462
Br 0.248 0.350 0.540
Cl 0.747 0.142 0.205
Br 0.748 0.509 0.090
Cl 0.247 0.849 0.795
Cl 0.247 0.482 0.910
Cl 0.747 0.529 0.715
Br 0.748 0.011 0.620
Cl 0.247 0.471 0.290
Br 0.248 0.984 0.385
Br 0.748 0.128 0.923
Br 0.248 0.862 0.078
Sr 0.248 0.725 0.595
Sr 0.748 0.287 0.397
Sr 0.248 0.253 0.081
Sr 0.747 0.723 0.909
Ba 0.748 0.773 0.256
Ba 0.248 0.226 0.752
Energy 29.03 meV per atom.

O19: a 4.502, b 8.077, c 14.134, α 90.7, β 90.0, γ 90.0
Cl 0.747 0.646 0.466
Cl 0.247 0.355 0.540
Br 0.748 0.141 0.211
Br 0.748 0.506 0.088
Cl 0.247 0.853 0.790
Cl 0.247 0.482 0.905
Br 0.747 0.531 0.710
Cl 0.747 0.022 0.618
Cl 0.248 0.477 0.297
Br 0.248 0.976 0.397
Br 0.748 0.129 0.917
Br 0.248 0.859 0.074
Sr 0.248 0.740 0.588
Sr 0.747 0.279 0.417
Sr 0.248 0.251 0.072
Sr 0.747 0.728 0.911
Ba 0.748 0.757 0.259
Ba 0.247 0.224 0.743
Energy 30.31 meV per atom.

O20: a 4.491, b 8.107, c 14.135, α 91.0, β 90.0, γ 90.0
Br 0.748 0.649 0.461
Cl 0.248 0.344 0.539
Cl 0.747 0.144 0.202
Cl 0.747 0.513 0.089
Cl 0.248 0.854 0.798
Br 0.248 0.488 0.909
Cl 0.748 0.523 0.710
Br 0.748 0.012 0.616
Br 0.248 0.466 0.285
Br 0.248 0.985 0.379
Br 0.747 0.133 0.925
Cl 0.247 0.865 0.078
Sr 0.248 0.707 0.605
Sr 0.748 0.267 0.408
Sr 0.247 0.263 0.085
Sr 0.748 0.745 0.925
Ba 0.747 0.774 0.244
Ba 0.247 0.223 0.745
Energy 30.73 meV per atom.

O21: a 4.602, b 8.011, c 13.993, α 91.6, β 90.0, γ 90.0
Cl 0.748 0.642 0.456
Cl 0.248 0.359 0.536
Br 0.748 0.125 0.209
Cl 0.748 0.505 0.099
Br 0.247 0.859 0.784
Cl 0.247 0.484 0.917
Cl 0.747 0.521 0.709
Br 0.748 0.031 0.605
Br 0.248 0.472 0.288
Br 0.248 0.960 0.385
Br 0.747 0.146 0.925
Cl 0.247 0.853 0.088
Sr 0.248 0.730 0.576
Sr 0.748 0.265 0.417
Sr 0.248 0.262 0.082
Ba 0.747 0.737 0.929
Sr 0.748 0.753 0.253
Ba 0.247 0.250 0.744
Energy 30.96 meV per atom.

O22: a 4.588, b 8.012, c 14.002, α 90.2, β 90.0, γ 90.0
Cl 0.748 0.637 0.453
Br 0.248 0.343 0.543
Cl 0.748 0.139 0.205
Cl 0.747 0.506 0.089
Br 0.247 0.869 0.798
Cl 0.247 0.486 0.912
Cl 0.747 0.512 0.722
Br 0.748 0.032 0.616
Br 0.248 0.459 0.286
Cl 0.248 0.974 0.380
Br 0.748 0.143 0.922
Br 0.248 0.860 0.078
Ba 0.248 0.739 0.583
Sr 0.748 0.252 0.407
Sr 0.247 0.264 0.083
Sr 0.747 0.721 0.919
Ba 0.748 0.767 0.249
Sr 0.247 0.250 0.757
Energy 31.01 meV per atom.

## Every temperature

Canonical Monte Carlo (mchammer), cooling 16 boxes of 4×12×2 cells with 1728 shared sites, for about 120 kept sweeps at each temperature. Energies are from the lowest ordering in DFT, and ± is the standard error over the boxes. Vibrations are left out. The random limit has 50.39 meV per atom (± 1.23 over refits, for its height over the lowest ordering's fitted energy), and an entropy of 0.6743 k per atom, from which the rest is integrated. Its error grows on cooling, and can take it below zero
| T (K) | Energy (meV/atom) | Heat capacity (k per shared site) | Entropy (k/atom) | Free energy (meV/atom) |
| --- | --- | --- | --- | --- |
| 40000 | 49.43 ± 0.05 | 0.000 ± 0.000 | 0.6741 | −2274.25 |
| 16000 | 48.09 ± 0.04 | 0.002 ± 0.000 | 0.6735 | −880.45 |
| 9000 | 46.38 ± 0.05 | 0.005 ± 0.000 | 0.6717 | −474.58 |
| 6000 | 44.39 ± 0.05 | 0.011 ± 0.000 | 0.6685 | −301.26 |
| 4000 | 41.33 ± 0.04 | 0.025 ± 0.001 | 0.6611 | −186.55 |
| 3000 | 38.39 ± 0.05 | 0.046 ± 0.002 | 0.6512 | −129.95 |
| 2400 | 35.60 ± 0.05 | 0.068 ± 0.002 | 0.6390 | −96.56 |
| 2000 | 32.70 ± 0.04 | 0.093 ± 0.004 | 0.6236 | −74.77 |
| 1700 | 29.88 ± 0.06 | 0.124 ± 0.005 | 0.6058 | −58.86 |
| 1450 | 26.78 ± 0.04 | 0.161 ± 0.006 | 0.5828 | −46.04 |
| 1200 | 22.88 ± 0.03 | 0.204 ± 0.008 | 0.5483 | −33.82 |
| 1050 | 20.02 ± 0.03 | 0.235 ± 0.007 | 0.5187 | −26.91 |
| 958 | 18.02 ± 0.03 | 0.257 ± 0.008 | 0.4956 | −22.89 |
| 921 | 17.16 ± 0.02 | 0.268 ± 0.008 | 0.4849 | −21.33 |
| 900 | 16.72 ± 0.03 | 0.268 ± 0.006 | 0.4793 | −20.45 |
| 847 | 15.41 ± 0.02 | 0.282 ± 0.006 | 0.4620 | −18.30 |
| 811 | 14.53 ± 0.02 | 0.279 ± 0.005 | 0.4496 | −16.89 |
| 780 | 13.81 ± 0.02 | 0.291 ± 0.005 | 0.4391 | −15.70 |
| 737 | 12.70 ± 0.02 | 0.289 ± 0.007 | 0.4220 | −14.10 |
| 700 | 11.77 ± 0.02 | 0.307 ± 0.008 | 0.4070 | −12.78 |
| 680 | 11.28 ± 0.02 | 0.283 ± 0.006 | 0.3988 | −12.09 |
| 663 | 10.79 ± 0.02 | 0.291 ± 0.006 | 0.3903 | −11.51 |
| 626 | 9.86 ± 0.01 | 0.286 ± 0.008 | 0.3735 | −10.29 |
| 600 | 9.22 ± 0.03 | 0.281 ± 0.009 | 0.3614 | −9.47 |
| 520 | 7.24 ± 0.03 | 0.272 ± 0.015 | 0.3201 | −7.11 |
| 450 | 5.69 ± 0.04 | 0.230 ± 0.017 | 0.2830 | −5.28 |
| 390 | 4.47 ± 0.04 | 0.184 ± 0.016 | 0.2490 | −3.90 |
| 340 | 3.52 ± 0.02 | 0.154 ± 0.013 | 0.2187 | −2.89 |
| 300 | 2.95 ± 0.03 | 0.152 ± 0.012 | 0.1979 | −2.17 |
| 260 | 2.30 ± 0.02 | 0.137 ± 0.008 | 0.1710 | −1.53 |
| 225 | 1.88 ± 0.03 | 0.137 ± 0.006 | 0.1506 | −1.04 |
| 195 | 1.42 ± 0.02 | 0.150 ± 0.007 | 0.1251 | −0.68 |
| 170 | 1.08 ± 0.01 | 0.147 ± 0.005 | 0.1034 | −0.43 |
| 145 | 0.71 ± 0.02 | 0.147 ± 0.007 | 0.0761 | −0.24 |
| 125 | 0.43 ± 0.01 | 0.137 ± 0.013 | 0.0516 | −0.13 |
| 105 | 0.23 ± 0.01 | 0.091 ± 0.012 | 0.0315 | −0.05 |
| 90 | 0.11 ± 0.01 | 0.043 ± 0.008 | 0.0175 | −0.02 |
| 75 | 0.05 ± 0.01 | 0.030 ± 0.008 | 0.0086 | 0.00 |
| 62 | 0.02 ± 0.01 | 0.006 ± 0.002 | 0.0031 | 0.00 |
| 50 | 0.01 ± 0.00 | 0.020 ± 0.016 | 0.0005 | 0.00 |
| 40 | 0.00 ± 0.00 | 0.000 ± 0.000 | −0.0007 | 0.00 |

Order of Cl/Br in those boxes. α is the Warren–Cowley parameter of a shell, with its number of neighbours: negative where unlike neighbours are commoner than by chance. The strongest wave's share of the occupations' variance, and the correlation beyond a quarter of the box along each axis (a root mean square), are near 0 without long-range order. Both leave out the order that comes from each element's preference for kinds of site, which the next table has, so they are also 0 in a crystal that is fully ordered in that way
| T (K) | α at 3.62 Å (6.67) | α at 4.01 Å (1) | α at 4.25 Å (1.33) | α at 4.61 Å (2) | α at 5.18 Å (1) | Strongest wave | Far along a | Far along b | Far along c |
| --- | --- | --- | --- | --- | --- | --- | --- | --- | --- |
| 40000 | −0.001 | −0.004 | −0.001 | 0.000 | 0.004 | 0.036 | 0.03 | 0.03 | 0.03 |
| 16000 | −0.002 | 0.000 | 0.001 | −0.004 | −0.002 | 0.037 | 0.03 | 0.03 | 0.03 |
| 9000 | −0.005 | 0.000 | 0.010 | 0.009 | 0.004 | 0.036 | 0.03 | 0.03 | 0.03 |
| 6000 | −0.009 | 0.004 | 0.017 | 0.015 | 0.012 | 0.036 | 0.03 | 0.03 | 0.03 |
| 4000 | −0.023 | 0.015 | 0.033 | 0.037 | 0.033 | 0.035 | 0.03 | 0.03 | 0.03 |
| 3000 | −0.040 | 0.031 | 0.062 | 0.066 | 0.053 | 0.034 | 0.03 | 0.03 | 0.03 |
| 2400 | −0.063 | 0.049 | 0.092 | 0.100 | 0.086 | 0.033 | 0.03 | 0.03 | 0.03 |
| 2000 | −0.089 | 0.069 | 0.135 | 0.144 | 0.133 | 0.031 | 0.03 | 0.03 | 0.03 |
| 1700 | −0.119 | 0.092 | 0.179 | 0.188 | 0.175 | 0.030 | 0.03 | 0.03 | 0.03 |
| 1450 | −0.160 | 0.117 | 0.237 | 0.252 | 0.232 | 0.027 | 0.02 | 0.02 | 0.03 |
| 1200 | −0.215 | 0.160 | 0.322 | 0.335 | 0.319 | 0.024 | 0.02 | 0.02 | 0.02 |
| 1050 | −0.266 | 0.189 | 0.393 | 0.411 | 0.396 | 0.022 | 0.02 | 0.02 | 0.02 |
| 958 | −0.300 | 0.217 | 0.444 | 0.464 | 0.449 | 0.020 | 0.02 | 0.02 | 0.02 |
| 921 | −0.316 | 0.226 | 0.468 | 0.489 | 0.473 | 0.019 | 0.02 | 0.02 | 0.02 |
| 900 | −0.325 | 0.230 | 0.481 | 0.501 | 0.485 | 0.018 | 0.02 | 0.02 | 0.02 |
| 847 | −0.352 | 0.245 | 0.520 | 0.541 | 0.526 | 0.017 | 0.02 | 0.01 | 0.02 |
| 811 | −0.371 | 0.257 | 0.546 | 0.568 | 0.554 | 0.016 | 0.01 | 0.01 | 0.02 |
| 780 | −0.386 | 0.264 | 0.569 | 0.590 | 0.577 | 0.015 | 0.01 | 0.01 | 0.01 |
| 737 | −0.411 | 0.279 | 0.604 | 0.625 | 0.613 | 0.014 | 0.01 | 0.01 | 0.01 |
| 700 | −0.432 | 0.290 | 0.635 | 0.656 | 0.643 | 0.013 | 0.01 | 0.01 | 0.01 |
| 680 | −0.444 | 0.295 | 0.651 | 0.672 | 0.660 | 0.012 | 0.01 | 0.01 | 0.01 |
| 663 | −0.456 | 0.300 | 0.668 | 0.688 | 0.677 | 0.012 | 0.01 | 0.01 | 0.01 |
| 626 | −0.478 | 0.309 | 0.700 | 0.719 | 0.709 | 0.011 | 0.01 | 0.01 | 0.01 |
| 600 | −0.496 | 0.316 | 0.724 | 0.742 | 0.733 | 0.010 | 0.01 | 0.01 | 0.01 |
| 520 | −0.548 | 0.333 | 0.797 | 0.813 | 0.806 | 0.007 | 0.01 | 0.01 | 0.01 |
| 450 | −0.591 | 0.342 | 0.855 | 0.867 | 0.863 | 0.005 | 0.01 | 0.00 | 0.01 |
| 390 | −0.626 | 0.347 | 0.903 | 0.912 | 0.910 | 0.004 | 0.00 | 0.00 | 0.00 |
| 340 | −0.654 | 0.345 | 0.941 | 0.946 | 0.945 | 0.002 | 0.00 | 0.00 | 0.00 |
| 300 | −0.669 | 0.343 | 0.960 | 0.964 | 0.964 | 0.001 | 0.00 | 0.00 | 0.00 |
| 260 | −0.684 | 0.340 | 0.980 | 0.982 | 0.982 | 0.001 | 0.00 | 0.00 | 0.00 |
| 225 | −0.689 | 0.338 | 0.987 | 0.988 | 0.988 | 0.000 | 0.00 | 0.00 | 0.00 |
| 195 | −0.696 | 0.335 | 0.995 | 0.996 | 0.996 | 0.000 | 0.00 | 0.00 | 0.00 |
| 170 | −0.698 | 0.334 | 0.997 | 0.997 | 0.997 | 0.000 | 0.00 | 0.00 | 0.00 |
| 145 | −0.699 | 0.334 | 0.998 | 0.999 | 0.999 | 0.000 | 0.00 | 0.00 | 0.00 |
| 125 | −0.699 | 0.334 | 0.999 | 0.999 | 0.999 | 0.000 | 0.00 | 0.00 | 0.00 |
| 105 | −0.700 | 0.334 | 1.000 | 1.000 | 1.000 | 0.000 | 0.00 | 0.00 | 0.00 |
| 90 | −0.700 | 0.334 | 1.000 | 1.000 | 1.000 | 0.000 | 0.00 | 0.00 | 0.00 |
| 75 | −0.700 | 0.334 | 1.000 | 1.000 | 1.000 | 0.000 | 0.00 | 0.00 | 0.00 |
| 62 | −0.700 | 0.334 | 1.000 | 1.000 | 1.000 | 0.000 | 0.00 | 0.00 | 0.00 |
| 50 | −0.700 | 0.333 | 1.000 | 1.000 | 1.000 | 0.000 | 0.00 | 0.00 | 0.00 |
| 40 | −0.700 | 0.333 | 1.000 | 1.000 | 1.000 | 0.000 | 0.00 | 0.00 | 0.00 |

Order of Sr/Ba in those boxes. α is the Warren–Cowley parameter of a shell, with its number of neighbours: negative where unlike neighbours are commoner than by chance. The strongest wave's share of the occupations' variance, and the correlation beyond a quarter of the box along each axis (a root mean square), are near 0 without long-range order. Both leave out the order that comes from each element's preference for kinds of site, which the next table has, so they are also 0 in a crystal that is fully ordered in that way
| T (K) | α at 4.55 Å (0.667) | α at 4.61 Å (2) | α at 4.63 Å (0.667) | α at 4.65 Å (0.667) | α at 5.04 Å (0.667) | Strongest wave | Far along a | Far along b | Far along c |
| --- | --- | --- | --- | --- | --- | --- | --- | --- | --- |
| 40000 | −0.005 | 0.002 | −0.003 | −0.011 | 0.007 | 0.045 | 0.05 | 0.04 | 0.05 |
| 16000 | −0.008 | −0.001 | −0.008 | −0.001 | 0.003 | 0.044 | 0.04 | 0.04 | 0.05 |
| 9000 | −0.022 | 0.002 | −0.007 | 0.004 | 0.012 | 0.044 | 0.04 | 0.04 | 0.05 |
| 6000 | −0.018 | −0.006 | −0.015 | 0.002 | 0.024 | 0.044 | 0.05 | 0.04 | 0.05 |
| 4000 | −0.043 | −0.002 | −0.024 | 0.002 | 0.046 | 0.044 | 0.05 | 0.05 | 0.05 |
| 3000 | −0.038 | −0.001 | −0.017 | 0.004 | 0.063 | 0.044 | 0.05 | 0.04 | 0.05 |
| 2400 | −0.049 | 0.002 | −0.015 | 0.000 | 0.080 | 0.044 | 0.05 | 0.04 | 0.05 |
| 2000 | −0.060 | 0.008 | −0.026 | −0.008 | 0.094 | 0.044 | 0.05 | 0.04 | 0.05 |
| 1700 | −0.065 | 0.009 | −0.034 | −0.010 | 0.113 | 0.044 | 0.04 | 0.04 | 0.05 |
| 1450 | −0.079 | 0.012 | −0.032 | −0.018 | 0.131 | 0.043 | 0.04 | 0.04 | 0.05 |
| 1200 | −0.097 | 0.018 | −0.053 | −0.016 | 0.158 | 0.043 | 0.04 | 0.04 | 0.05 |
| 1050 | −0.104 | 0.022 | −0.048 | −0.026 | 0.187 | 0.044 | 0.04 | 0.04 | 0.05 |
| 958 | −0.114 | 0.031 | −0.062 | −0.041 | 0.209 | 0.043 | 0.05 | 0.04 | 0.05 |
| 921 | −0.121 | 0.033 | −0.062 | −0.040 | 0.214 | 0.043 | 0.04 | 0.04 | 0.05 |
| 900 | −0.120 | 0.031 | −0.058 | −0.041 | 0.219 | 0.043 | 0.04 | 0.04 | 0.05 |
| 847 | −0.133 | 0.037 | −0.064 | −0.050 | 0.236 | 0.043 | 0.04 | 0.04 | 0.05 |
| 811 | −0.135 | 0.042 | −0.067 | −0.058 | 0.247 | 0.043 | 0.04 | 0.04 | 0.05 |
| 780 | −0.142 | 0.047 | −0.070 | −0.064 | 0.251 | 0.043 | 0.04 | 0.04 | 0.04 |
| 737 | −0.153 | 0.052 | −0.074 | −0.068 | 0.274 | 0.043 | 0.04 | 0.04 | 0.05 |
| 700 | −0.156 | 0.057 | −0.077 | −0.078 | 0.286 | 0.042 | 0.04 | 0.04 | 0.05 |
| 680 | −0.161 | 0.061 | −0.077 | −0.080 | 0.295 | 0.043 | 0.04 | 0.04 | 0.05 |
| 663 | −0.165 | 0.063 | −0.085 | −0.086 | 0.304 | 0.043 | 0.04 | 0.04 | 0.05 |
| 626 | −0.176 | 0.074 | −0.087 | −0.099 | 0.325 | 0.042 | 0.04 | 0.04 | 0.05 |
| 600 | −0.182 | 0.079 | −0.090 | −0.111 | 0.335 | 0.042 | 0.04 | 0.04 | 0.05 |
| 520 | −0.212 | 0.104 | −0.104 | −0.140 | 0.389 | 0.041 | 0.04 | 0.04 | 0.05 |
| 450 | −0.245 | 0.139 | −0.125 | −0.197 | 0.459 | 0.040 | 0.04 | 0.04 | 0.04 |
| 390 | −0.288 | 0.176 | −0.146 | −0.254 | 0.528 | 0.039 | 0.04 | 0.04 | 0.05 |
| 340 | −0.343 | 0.227 | −0.187 | −0.317 | 0.590 | 0.038 | 0.04 | 0.04 | 0.04 |
| 300 | −0.389 | 0.274 | −0.228 | −0.390 | 0.657 | 0.036 | 0.04 | 0.04 | 0.04 |
| 260 | −0.467 | 0.350 | −0.304 | −0.498 | 0.726 | 0.033 | 0.04 | 0.03 | 0.03 |
| 225 | −0.564 | 0.432 | −0.403 | −0.616 | 0.798 | 0.030 | 0.03 | 0.03 | 0.03 |
| 195 | −0.662 | 0.531 | −0.527 | −0.746 | 0.863 | 0.025 | 0.03 | 0.03 | 0.03 |
| 170 | −0.773 | 0.623 | −0.665 | −0.867 | 0.909 | 0.020 | 0.02 | 0.02 | 0.02 |
| 145 | −0.918 | 0.740 | −0.847 | −1.001 | 0.949 | 0.014 | 0.02 | 0.01 | 0.02 |
| 125 | −1.036 | 0.837 | −0.999 | −1.104 | 0.977 | 0.008 | 0.01 | 0.01 | 0.01 |
| 105 | −1.130 | 0.911 | −1.116 | −1.175 | 0.992 | 0.004 | 0.00 | 0.00 | 0.00 |
| 90 | −1.191 | 0.957 | −1.186 | −1.215 | 0.997 | 0.002 | 0.00 | 0.00 | 0.00 |
| 75 | −1.224 | 0.981 | −1.222 | −1.235 | 0.999 | 0.001 | 0.00 | 0.00 | 0.00 |
| 62 | −1.243 | 0.995 | −1.242 | −1.246 | 1.000 | 0.000 | 0.00 | 0.00 | 0.00 |
| 50 | −1.248 | 0.998 | −1.247 | −1.249 | 1.000 | 0.000 | 0.00 | 0.00 | 0.00 |
| 40 | −1.249 | 0.999 | −1.249 | −1.249 | 1.000 | 0.000 | 0.00 | 0.00 | 0.00 |

The three sizes side by side, as 2×4×2 / 4×6×2 / 4×12×2 cells, with about 2667 / 332 / 120 kept sweeps at each temperature. A larger box whose energy stays above a smaller one's may have fallen out of equilibrium, and its entropy is then too high
| T (K) | Energy (meV/atom) | Heat capacity (k per shared site) | Strongest wave of Cl/Br |
| --- | --- | --- | --- |
| 40000 | 49.37 / 49.39 / 49.43 | 0.00 / 0.00 / 0.00 | 0.16 / 0.07 / 0.04 |
| 16000 | 47.92 / 48.05 / 48.09 | 0.00 / 0.00 / 0.00 | 0.17 / 0.07 / 0.04 |
| 9000 | 46.30 / 46.30 / 46.38 | 0.01 / 0.01 / 0.01 | 0.16 / 0.07 / 0.04 |
| 6000 | 44.27 / 44.39 / 44.39 | 0.01 / 0.01 / 0.01 | 0.16 / 0.07 / 0.04 |
| 4000 | 41.29 / 41.33 / 41.33 | 0.03 / 0.03 / 0.02 | 0.16 / 0.06 / 0.04 |
| 3000 | 38.32 / 38.46 / 38.39 | 0.05 / 0.04 / 0.05 | 0.15 / 0.06 / 0.03 |
| 2400 | 35.50 / 35.53 / 35.60 | 0.07 / 0.07 / 0.07 | 0.15 / 0.06 / 0.03 |
| 2000 | 32.54 / 32.75 / 32.70 | 0.10 / 0.10 / 0.09 | 0.14 / 0.06 / 0.03 |
| 1700 | 29.71 / 29.87 / 29.88 | 0.13 / 0.12 / 0.12 | 0.13 / 0.05 / 0.03 |
| 1450 | 26.72 / 26.77 / 26.78 | 0.16 / 0.15 / 0.16 | 0.12 / 0.05 / 0.03 |
| 1200 | 22.74 / 22.86 / 22.88 | 0.20 / 0.20 / 0.20 | 0.11 / 0.04 / 0.02 |
| 1050 | 19.89 / 20.00 / 20.02 | 0.23 / 0.24 / 0.23 | 0.10 / 0.04 / 0.02 |
| 958 | 17.89 / 17.99 / 18.02 | 0.26 / 0.25 / 0.26 | 0.09 / 0.04 / 0.02 |
| 921 | 17.01 / 17.17 / 17.16 | 0.27 / 0.26 / 0.27 | 0.08 / 0.03 / 0.02 |
| 900 | 16.55 / 16.69 / 16.72 | 0.27 / 0.27 / 0.27 | 0.08 / 0.03 / 0.02 |
| 847 | 15.33 / 15.42 / 15.41 | 0.28 / 0.27 / 0.28 | 0.08 / 0.03 / 0.02 |
| 811 | 14.35 / 14.54 / 14.53 | 0.28 / 0.28 / 0.28 | 0.07 / 0.03 / 0.02 |
| 780 | 13.67 / 13.76 / 13.81 | 0.29 / 0.29 / 0.29 | 0.07 / 0.03 / 0.02 |
| 737 | 12.55 / 12.70 / 12.70 | 0.29 / 0.30 / 0.29 | 0.06 / 0.03 / 0.01 |
| 700 | 11.60 / 11.74 / 11.77 | 0.29 / 0.30 / 0.31 | 0.06 / 0.02 / 0.01 |
| 680 | 11.11 / 11.18 / 11.28 | 0.30 / 0.31 / 0.28 | 0.05 / 0.02 / 0.01 |
| 663 | 10.68 / 10.76 / 10.79 | 0.30 / 0.30 / 0.29 | 0.05 / 0.02 / 0.01 |
| 626 | 9.68 / 9.84 / 9.86 | 0.30 / 0.29 / 0.29 | 0.05 / 0.02 / 0.01 |
| 600 | 9.05 / 9.20 / 9.22 | 0.29 / 0.30 / 0.28 | 0.04 / 0.02 / 0.01 |
| 520 | 7.11 / 7.25 / 7.24 | 0.27 / 0.27 / 0.27 | 0.03 / 0.01 / 0.01 |
| 450 | 5.45 / 5.61 / 5.69 | 0.25 / 0.25 / 0.23 | 0.02 / 0.01 / 0.01 |
| 390 | 4.22 / 4.38 / 4.47 | 0.23 / 0.20 / 0.18 | 0.01 / 0.01 / 0.00 |
| 340 | 3.37 / 3.56 / 3.52 | 0.21 / 0.20 / 0.15 | 0.01 / 0.00 / 0.00 |
| 300 | 2.68 / 2.83 / 2.95 | 0.17 / 0.16 / 0.15 | 0.00 / 0.00 / 0.00 |
| 260 | 2.12 / 2.25 / 2.30 | 0.15 / 0.15 / 0.14 | 0.00 / 0.00 / 0.00 |
| 225 | 1.68 / 1.79 / 1.88 | 0.14 / 0.16 / 0.14 | 0.00 / 0.00 / 0.00 |
| 195 | 1.32 / 1.36 / 1.42 | 0.15 / 0.14 / 0.15 | 0.00 / 0.00 / 0.00 |
| 170 | 0.99 / 1.02 / 1.08 | 0.16 / 0.15 / 0.15 | 0.00 / 0.00 / 0.00 |
| 145 | 0.65 / 0.68 / 0.71 | 0.16 / 0.16 / 0.15 | 0.00 / 0.00 / 0.00 |
| 125 | 0.38 / 0.42 / 0.43 | 0.14 / 0.12 / 0.14 | 0.00 / 0.00 / 0.00 |
| 105 | 0.16 / 0.20 / 0.23 | 0.11 / 0.09 / 0.09 | 0.00 / 0.00 / 0.00 |
| 90 | 0.06 / 0.10 / 0.11 | 0.06 / 0.07 / 0.04 | 0.00 / 0.00 / 0.00 |
| 75 | 0.01 / 0.04 / 0.05 | 0.01 / 0.03 / 0.03 | 0.00 / 0.00 / 0.00 |
| 62 | 0.00 / 0.01 / 0.02 | 0.00 / 0.01 / 0.01 | 0.00 / 0.00 / 0.00 |
| 50 | 0.00 / 0.00 / 0.01 | 0.00 / 0.00 / 0.02 | 0.00 / 0.00 / 0.00 |
| 40 | 0.00 / 0.00 / 0.00 | 0.00 / 0.00 / 0.00 | 0.00 / 0.00 / 0.00 |
